# Carrier masses: NaB4SbF16, polymorph S2

The nominal charges in NaB4SbF16 are Na +1, B +3, Sb +3 and F -1.

Band edges (VASP, r²SCAN without spin–orbit coupling; interpolated by BoltzTraP2)
| State | Share that it stands for at 300 K | k-points | Valence top (eV) | Conduction bottom (eV) | Gap (eV) | Fit's miss at held-out points (meV) |
| --- | --- | --- | --- | --- | --- | --- |
| S2 | 1.00 | 148 | −2.010 | 4.436 | 6.446 | 0.3 |

Effective masses at 300 K and a net doping of 10¹⁷ per cm³, in mₑ (BoltzTraP2; the conductivity mass is the harmonic mean of three perpendicular axes; k and [u v w], a lattice direction within 8°, refer to the cell that was run, which may be oblique and unlike the conventional one, and directions in round brackets are Cartesian in its frame; ± is the largest change with a tenth of the k-points left out)
| State | Carriers | Edge's character in the run that relaxed the cell | Edge at k | Valleys there, with spin | Band's width (eV) | Conductivity mass | Lightest | Heaviest | Density-of-states mass |
| --- | --- | --- | --- | --- | --- | --- | --- | --- | --- |
| S2 | holes | F p 60%, Sb s 25%, Sb p 12% | (0.5, 0, 0.5) | 2 | 0.23 | 5.77 ± 0.01 | 2.1 along [0 1 0] | over 30 along [1 1 2] | 8.3 |
| S2 | electrons | Sb p 70%, F p 14% | (0.5, 0, 0.5) | 2 | 0.23 | 4.75 ± 0.02 | 1.7 along [1 0 0] | over 30 along [1 1 2] | 6.8 |

The undoped crystal, with the gap for atoms at rest widened by 4.10 eV, as the dielectric-dependent hybrid of r²SCAN widens it
| State | T (K) | Gap (eV) | N_c (per cm³) | N_v (per cm³) | Carriers of each kind (per cm³) |
| --- | --- | --- | --- | --- | --- |
| S2 | 300 | 10.54 | 4.5×10²⁰ | 6.0×10²⁰ | 1.4×10⁻⁶⁸ |
| S2 | 600 | 10.54 | 9.5×10²⁰ | 1.1×10²¹ | 5.5×10⁻²⁴ |
| S2 | 900 | 10.54 | 1.5×10²¹ | 1.6×10²¹ | 4.7×10⁻⁹ |

No mobility from the Boltzmann equation
For holes: The holes' conductivity mass is over 3 electron masses, so they would go only about an atomic spacing between collisions, and band transport doesn't describe them.
For electrons: The electrons' conductivity mass is over 3 electron masses, so they would go only about an atomic spacing between collisions, and band transport doesn't describe them.

Wall time and hardware
VASP, r²SCAN, the density and the bands at 148 k-points, with their fit; 44 atoms; 1209 s on 60 CPUs (Intel Xeon)
BoltzTraP2, four fits of the bands with their transport sums; 44 atoms; 14 s on 4 CPUs (Intel Xeon)
BoltzTraP2, one fit with the sums for the Hall factor; 44 atoms; 15 s on 16 CPUs (AMD EPYC)
